# A swap for F1-1: LiInAgAuI6

Its self-consistent runs, the preliminary ones and those for corrections included. Energies and band edges depend on the cutoff and k-points, and different programs and functionals share no zero. A gap that is reported also takes in k-points off these meshes
| Program | Functional | Cutoff (eV) | Cell | Å³/atom | k-points | Energy (eV) | Band edges on its mesh (eV) | Pressure (GPa) | Largest force (eV/Å) |
| --- | --- | --- | --- | --- | --- | --- | --- | --- | --- |
| Our DFT code | r2scan+rvv10 | 500 | Li2Ag2Au2In2I12 | 37.026 | 7 | −143477.96490 | 4.8692 6.9580 | −0.126 | 0.0210 |
| Our DFT code | r2scan+rvv10 | 500 | Li2Ag2Au2In2I12 | 36.749 | 7 | −143477.96746 | 4.9585 7.0542 | −0.001 | 0.0005 |
| Our DFT code | r2scan+rvv10 | 500 | Li2Ag2Au2In2I12 | 36.749 | 31 | −143477.96835 | 4.9584 7.0542 | −0.001 | 0.0011 |
| Our DFT code | r2scan+rvv10 | 500 | Li6Ag6Au6In6I36 | 36.749 | 3 | −430433.81095 | 4.9138 7.0606 | 0.039 | 0.0127 |
| Our DFT code | r2scan+rvv10 (spin) | 500 | Li6Ag6Au6In6I36 | 36.749 | 3 | −430433.81095 | 4.9138 7.0606 | 0.039 | 0.0127 |
| Our DFT code | r2scan+rvv10 | 500 | Li6Ag6Au6In6I36 | 36.749 | 3 | −430433.77781 | 4.9339 7.0442 | 0.016 | 0.0077 |
| Our DFT code | r2scan+rvv10 (spin) | 500 | Li6Ag6Au6In6I36 | 36.749 | 3 | −430433.77781 | 4.9339 7.0442 | 0.016 | 0.0077 |
| Our DFT code | r2scan+rvv10 | 500 | Li6Ag6Au6In6I36 | 36.749 | 3 | −430433.86011 | 4.9121 7.0540 | 0.002 | 0.0080 |
| Our DFT code | r2scan+rvv10 (spin) | 500 | Li6Ag6Au6In6I36 | 36.749 | 3 | −430433.86011 | 4.9121 7.0540 | 0.002 | 0.0080 |
| Our DFT code | r2scan+rvv10 | 500 | Li2Ag2Au2In2I12 | 36.749 | 14 | −143477.96816 | 4.9585 7.0542 | −0.001 | 0.0011 |
| Our DFT code | r2scan+rvv10 | 500 | Li2Ag2Au2In2I12 | 36.749 | 10 | −143477.96727 | 4.9585 7.0542 |  |  |
| Our DFT code | r2scan+rvv10 | 500 | Li2Ag2Au2In2I12 | 36.749 | 7 | −143477.96650 | 4.9531 7.0542 | −0.000 | 0.0014 |
| Our DFT code | r2scan+rvv10 | 500 | Li6Ag6Au6In6I36 | 36.749 | 6 | −430433.86475 | 4.9206 7.0540 | 0.001 | 0.0079 |
| Our DFT code | r2scan+rvv10 | 500 | Li6Ag6Au6In6I36 | 36.749 | 6 | −430433.81608 | 4.9188 7.0605 | 0.038 | 0.0127 |
| Our DFT code | r2scan+rvv10 | 500 | Li6Ag6Au6In6I36 | 36.749 | 6 | −430433.78264 | 4.9395 7.0441 | 0.016 | 0.0077 |
| Our DFT code | r2scan+rvv10 | 500 | Li6Ag6Au6In6I36 | 36.749 | 3 | −430433.89937 | 4.9527 7.0546 | 0.000 | 0.0034 |
